# A search for the first reaction for S8: In4TeCl16

Its self-consistent runs, the preliminary ones and those for corrections included. Energies and band edges depend on the cutoff and k-points, and different programs and functionals share no zero
| Program | Functional | Cutoff (eV) | Cell | Å³/atom | k-points | Energy (eV) | Pressure (GPa) | Largest force (eV/Å) |
| --- | --- | --- | --- | --- | --- | --- | --- | --- |
| VASP | r2scan+rvv10 (spin) | 500 | In2Cl6 | 28.165 | 10 | −90.39908 |  | 0.0186 |
| VASP | r2scan+rvv10 | 600 | In2Cl6 | 26.297 | 7 | −90.45019 | −0.010 | 0.0026 |
| VASP | r2scan+rvv10 | 600 | In2Cl6 | 26.297 | 33 | −90.45183 | 0.076 | 0.0034 |
| VASP | r2scan+rvv10 (spin) | 500 | Te8Cl32 | 33.565 | 4 | −416.43815 |  | 0.1289 |
| VASP | r2scan+rvv10 | 600 | Te8Cl32 | 29.219 | 2 | −417.06183 | −0.003 | 0.0088 |
| VASP | r2scan+rvv10 | 600 | Te8Cl32 | 29.219 | 8 | −417.07422 | 0.060 | 0.0093 |
| VASP | r2scan+rvv10 (spin) | 500 | Si10O16 | 19.037 | 7 | −242.55733 |  | 0.3786 |
| VASP | r2scan+rvv10 | 600 | Si10O16 | 17.386 | 6 | −242.93825 | −0.152 | 0.5000 |
| VASP | r2scan+rvv10 | 600 | Si10O16 | 17.269 | 7 | −242.96203 | 0.013 | 0.0228 |
| VASP | r2scan+rvv10 | 600 | Si10O16 | 17.269 | 26 | −242.96234 | 0.010 | 0.0227 |
| VASP | r2scan+rvv10 (spin) | 500 | Si12O26 | 24.976 | 4 | −353.94019 |  | 2.5350 |
| VASP | r2scan+rvv10 (spin) | 600 | Si12O26 | 21.138 | 4 | −354.51991 | −0.018 | 0.0443 |
| VASP | r2scan+rvv10 (spin) | 600 | Si12O26 | 21.026 | 4 | −354.51958 | 0.044 | 0.0354 |
| VASP | r2scan+rvv10 | 500 | Si12O26 | 21.026 | 4 | −350.92406 |  | 1.7671 |
| VASP | r2scan+rvv10 (spin) | 500 | Si12O26 | 21.026 | 4 | −354.54732 |  | 0.0356 |
| VASP | r2scan+rvv10 (spin) | 500 | Si12O26 | 21.026 | 4 | −354.54196 |  | 0.0403 |
| VASP | r2scan+rvv10 (spin) | 500 | Si12O26 | 21.026 | 4 | −354.54293 |  | 0.0328 |
| VASP | r2scan+rvv10 (spin) | 500 | Si12O26 | 21.026 | 4 | −354.54440 |  | 0.0382 |
| VASP | r2scan+rvv10 (spin) | 600 | Si12O26 | 21.026 | 13 | −354.51914 | 0.032 | 0.0353 |
| VASP | r2scan+rvv10 (spin) | 500 | Si12O26 | 24.976 | 7 | −353.94159 |  | 2.5230 |
| VASP | r2scan+rvv10 (spin) | 500 | Si12O26 | 24.976 | 7 | −353.94149 |  | 2.5224 |
| VASP | r2scan+rvv10 (spin) | 500 | Si12O26 | 24.976 | 7 | −353.94236 |  | 2.5099 |
| VASP | r2scan+rvv10 (spin) | 500 | Si12O26 | 24.976 | 7 | −353.94170 |  | 2.5090 |
| VASP | r2scan+rvv10 (spin) | 600 | Si12O26 | 21.069 | 4 | −354.51622 | −0.023 | 0.0413 |
| VASP | r2scan+rvv10 (spin) | 600 | Si12O26 | 21.029 | 4 | −354.51547 | 0.011 | 0.0133 |
| VASP | r2scan+rvv10 (spin) | 500 | Si3O6 | 12.652 | 13 | −88.07432 |  | 0.0494 |
| VASP | r2scan+rvv10 | 600 | Si3O6 | 12.206 | 7 | −88.09408 | −0.076 | 0.0245 |
| VASP | r2scan+rvv10 | 600 | Si3O6 | 12.206 | 27 | −88.09413 | −0.070 | 0.0245 |
| VASP | r2scan+rvv10 (spin) | 500 | Si3O6 | 12.651 | 13 | −88.07486 |  | 0.0478 |
| VASP | r2scan+rvv10 | 600 | Si3O6 | 12.202 | 7 | −88.09402 | −0.085 | 0.0251 |
| VASP | r2scan+rvv10 | 600 | Si3O6 | 12.202 | 27 | −88.09407 | −0.088 | 0.0248 |
| VASP | r2scan+rvv10 (spin) | 500 | Si6O12 | 12.727 | 9 | −176.09849 |  | 0.1143 |
| VASP | r2scan+rvv10 | 600 | Si6O12 | 12.127 | 9 | −176.16786 | 0.059 | 0.0090 |
| VASP | r2scan+rvv10 | 600 | Si6O12 | 12.127 | 35 | −176.16774 | 0.035 | 0.0101 |
| VASP | r2scan+rvv10 (spin) | 500 | Si8Cl8O12 | 22.863 | 6 | −252.96964 |  | 0.0405 |
| VASP | r2scan+rvv10 | 600 | Si8Cl8O12 | 19.213 | 4 | −253.33332 | 0.007 | 0.0054 |
| VASP | r2scan+rvv10 | 600 | Si8Cl8O12 | 19.233 | 4 | −253.33462 | −0.004 | 0.0050 |
| VASP | r2scan+rvv10 | 600 | Si8Cl8O12 | 19.233 | 12 | −253.33525 | 0.003 | 0.0051 |
| VASP | r2scan+rvv10 (spin) | 500 | In2Si2O7 | 11.989 | 14 | −130.32988 |  | 0.0591 |
| VASP | r2scan+rvv10 | 600 | In2Si2O7 | 11.905 | 10 | −130.33257 | 0.054 | 0.0038 |
| VASP | r2scan+rvv10 | 600 | In2Si2O7 | 11.905 | 52 | −130.33437 | 0.014 | 0.0033 |
